# A search for the full decomposition for S4: Y2V4Cu3O16

Its self-consistent runs, the preliminary ones and those for corrections included. Energies and band edges depend on the cutoff and k-points, and different programs and functionals share no zero
| Program | Functional | Cutoff (eV) | Cell | Å³/atom | k-points | Energy (eV) | Pressure (GPa) | Largest force (eV/Å) |
| --- | --- | --- | --- | --- | --- | --- | --- | --- |
| VASP | r2scan+rvv10 (spin) | 500 | Cu2O2 | 10.677 | 42 | −35.73753 |  | 0.0055 |
| VASP | r2scan+rvv10 (spin) | 600 | Cu2O2 | 10.638 | 57 | −35.72753 | −0.049 | 0.0028 |
| VASP | r2scan+rvv10 | 500 | Cu2O2 | 10.638 | 86 | −35.61277 |  | 0.0047 |
| VASP | r2scan+rvv10 (spin) | 500 | Cu2O2 | 10.638 | 86 | −35.73979 |  | 0.0046 |
| VASP | r2scan+rvv10 (spin) | 500 | Cu2O2 | 10.638 | 86 | −35.78829 |  | 0.0045 |
| VASP | r2scan+rvv10 (spin) | 500 | Cu4O4 | 10.638 | 48 | −71.57899 |  | 0.0021 |
| VASP | r2scan+rvv10 (spin) | 500 | Cu4O4 | 10.638 | 48 | −71.57279 |  | 0.0023 |
| VASP | r2scan+rvv10 (spin) | 500 | Cu4O4 | 10.638 | 50 | −71.60525 |  | 0.1669 |
| VASP | r2scan+rvv10 (spin) | 500 | Cu2O2 | 10.638 | 95 | −35.73916 |  | 0.0037 |
| VASP | r2scan+rvv10 (spin) | 500 | Cu8O8 | 10.638 | 24 | −143.19532 |  | 0.0030 |
| VASP | r2scan+rvv10 (spin) | 500 | Cu4O4 | 10.638 | 44 | −71.63943 |  | 0.0031 |
| VASP | r2scan+rvv10 (spin) | 500 | Cu2O2 | 10.638 | 88 | −35.73871 |  | 0.0046 |
| VASP | r2scan+rvv10 (spin) | 600 | Cu4O4 | 10.656 | 21 | −71.61366 | 0.122 | 0.0061 |
| VASP | r2scan+rvv10 | 600 | Cu2O2 | 10.624 | 57 | −35.60777 | −0.077 | 0.0116 |
| VASP | r2scan+rvv10 (spin) | 600 | Cu4O4 | 10.656 | 58 | −71.61345 | −0.018 | 0.0073 |
| VASP | r2scan+rvv10 | 600 | Cu2O2 | 10.624 | 728 | −35.60752 | −0.065 | 0.0120 |
| VASP | r2scan+rvv10 (spin) | 500 | V2Cu1O6 | 10.893 | 31 | −96.20524 |  | 0.5282 |
| VASP | r2scan+rvv10 (spin) | 600 | V2Cu1O6 | 10.672 | 31 | −96.25781 | 0.055 | 0.0121 |
| VASP | r2scan+rvv10 (spin) | 600 | V2Cu1O6 | 10.672 | 148 | −96.25689 | 0.230 | 0.0130 |
| VASP | r2scan+rvv10 | 500 | V2Cu1O6 | 10.672 | 58 | −95.91128 |  | 0.3575 |
| VASP | r2scan+rvv10 (spin) | 500 | V2Cu1O6 | 10.672 | 58 | −96.22367 |  | 0.0237 |
| VASP | r2scan+rvv10 (spin) | 500 | V4Cu2O12 | 10.672 | 30 | −192.45794 |  | 0.0429 |
| VASP | r2scan+rvv10 (spin) | 500 | V4Cu2O12 | 10.672 | 31 | −192.47179 |  | 0.0432 |
| VASP | r2scan+rvv10 (spin) | 500 | V2Cu1O6 | 10.672 | 61 | −96.22383 |  | 0.0233 |
| VASP | r2scan+rvv10 (spin) | 600 | V4Cu2O12 | 10.672 | 62 | −192.53387 | 0.182 | 0.0554 |
| VASP | r2scan+rvv10 (spin) | 500 | Y2V2O8 | 13.346 | 6 | −157.86786 |  | 0.3631 |
| VASP | r2scan+rvv10 | 600 | Y2V2O8 | 13.202 | 6 | −157.92744 | −0.008 | 0.0101 |
| VASP | r2scan+rvv10 | 600 | Y2V2O8 | 13.202 | 18 | −157.92775 | 0.026 | 0.0113 |
| VASP | r2scan+rvv10 (spin) | 500 | Y4Cu4 | 21.699 | 12 | −124.34963 |  | 0.0738 |
| VASP | r2scan+rvv10 | 600 | Y4Cu4 | 21.282 | 16 | −124.35117 | −0.062 | 0.0034 |
| VASP | r2scan+rvv10 (spin) | 500 | Y4Cu4 | 21.282 | 36 | −124.36779 |  | 0.0351 |
| VASP | r2scan+rvv10 | 500 | Y4Cu4 | 21.282 | 36 | −124.36779 |  | 0.0361 |
| VASP | r2scan+rvv10 | 600 | Y4Cu4 | 21.282 | 60 | −124.34874 | −0.070 | 0.0364 |
| VASP | r2scan+rvv10 (spin) | 500 | Y2Cu4 | 17.612 | 12 | −83.76134 |  | 0.1006 |
| VASP | r2scan+rvv10 | 600 | Y2Cu4 | 17.456 | 18 | −83.80148 | 0.123 | 0.0042 |
| VASP | r2scan+rvv10 (spin) | 500 | Y2Cu4 | 17.456 | 51 | −83.79093 |  | 0.0210 |
| VASP | r2scan+rvv10 | 500 | Y2Cu4 | 17.456 | 51 | −83.79094 |  | 0.0212 |
| VASP | r2scan+rvv10 | 600 | Y2Cu4 | 17.456 | 89 | −83.75136 | 0.102 | 0.0204 |
| VASP | r2scan+rvv10 (spin) | 500 | V9Cu1 | 13.094 | 16 | −152.61177 |  | 0.0622 |
| VASP | r2scan+rvv10 | 600 | V9Cu1 | 12.958 | 23 | −152.73135 | −0.044 | 0.0016 |
| VASP | r2scan+rvv10 (spin) | 500 | V9Cu1 | 12.958 | 56 | −152.58405 |  | 0.0309 |
| VASP | r2scan+rvv10 | 500 | V9Cu1 | 12.958 | 56 | −152.58405 |  | 0.0285 |
| VASP | r2scan+rvv10 (spin) | 500 | V9Cu1 | 12.958 | 56 | −152.58405 |  | 0.0299 |
| VASP | r2scan+rvv10 (spin) | 500 | V9Cu1 | 12.958 | 56 | −152.58405 |  | 0.0310 |
| VASP | r2scan+rvv10 (spin) | 500 | V9Cu1 | 12.958 | 56 | −152.58405 |  | 0.0313 |
| VASP | r2scan+rvv10 (spin) | 500 | V9Cu1 | 12.958 | 56 | −152.58405 |  | 0.0318 |
| VASP | r2scan+rvv10 (spin) | 500 | V9Cu1 | 12.958 | 56 | −152.58405 |  | 0.0300 |
| VASP | r2scan+rvv10 | 600 | V9Cu1 | 12.958 | 98 | −152.67909 | 0.072 | 0.0323 |
